# A search for the first decomposition for S2: LiAgH2O2

Its self-consistent runs, the preliminary ones and those for corrections included. Energies and band edges depend on the cutoff and k-points, and different programs and functionals share no zero
| Program | Functional | Cutoff (eV) | Cell | Å³/atom | k-points | Energy (eV) | Pressure (GPa) | Largest force (eV/Å) |
| --- | --- | --- | --- | --- | --- | --- | --- | --- |
| VASP | r2scan+rvv10 (spin) | 500 | Ag4O4 | 13.552 | 18 | −99.57934 |  | 0.1103 |
| VASP | r2scan+rvv10 | 600 | Ag4O4 | 13.213 | 18 | −99.66034 | 0.028 | 0.0141 |
| VASP | r2scan+rvv10 | 600 | Ag4O4 | 13.213 | 82 | −99.67556 | 0.003 | 0.0161 |
| VASP | r2scan+rvv10 | 600 | Ag4O4 | 13.213 | 56 | −99.67621 | −0.004 | 0.0181 |
| VASP | r2scan+rvv10 (spin) | 500 | Ag6O2 | 15.246 | 13 | −125.16731 |  | 0.0691 |
| VASP | r2scan+rvv10 | 600 | Ag6O2 | 14.980 | 14 | −125.28953 | 0.043 | 0.0088 |
| VASP | r2scan+rvv10 (spin) | 500 | Ag6O2 | 14.980 | 37 | −125.18265 |  | 0.0226 |
| VASP | r2scan+rvv10 | 500 | Ag6O2 | 14.980 | 37 | −125.18265 |  | 0.0228 |
| VASP | r2scan+rvv10 | 600 | Ag6O2 | 14.980 | 65 | −125.28565 | 0.066 | 0.0145 |
| VASP | r2scan+rvv10 (spin) | 500 | Li8H8O8 | 7.588 | 9 | −145.86341 |  | 0.0946 |
| VASP | r2scan+rvv10 | 600 | Li8H8O8 | 7.556 | 7 | −145.95356 | −0.006 | 0.0033 |
| VASP | r2scan+rvv10 | 600 | Li8H8O8 | 7.556 | 20 | −145.95392 | −0.167 | 0.0033 |
| VASP | r2scan+rvv10 (spin) | 500 | Li2H6O4 | 7.733 | 30 | −68.22255 |  | 0.1504 |
| VASP | r2scan+rvv10 | 600 | Li2H6O4 | 7.329 | 22 | −68.28699 | 0.141 | 0.0327 |
| VASP | r2scan+rvv10 | 600 | Li2H6O4 | 7.329 | 132 | −68.28717 | −0.050 | 0.0341 |
| VASP | r2scan+rvv10 | 600 | O1H2 | 650.000 | 1 | −15.06426 | −0.002 | 0.0012 |
| VASP | r2scan+rvv10 | 600 | O1H2 | 650.000 | 1 | −15.06427 | −0.002 | 0.0012 |
| VASP | r2scan+rvv10 (spin) | 500 | Li2Ag6O4 | 13.992 | 11 | −151.79328 |  | 0.0220 |
| VASP | r2scan+rvv10 | 600 | Li2Ag6O4 | 13.741 | 8 | −151.91160 | 0.011 | 0.0029 |
| VASP | r2scan+rvv10 | 600 | Li2Ag6O4 | 13.741 | 30 | −151.91803 | −0.117 | 0.0123 |
| VASP | r2scan+rvv10 (spin) | 500 | Li2H6O4 | 7.475 | 36 | −68.23781 |  | 0.1709 |
| VASP | r2scan+rvv10 | 600 | Li2H6O4 | 7.342 | 22 | −68.28703 | 0.013 | 0.0297 |
| VASP | r2scan+rvv10 | 600 | Li2H6O4 | 7.342 | 132 | −68.28711 | −0.188 | 0.0310 |
